# A pull to the peak of the stress for S1: Nb5Ag3Cl28

Its self-consistent runs, the preliminary ones and those for corrections included. Energies and band edges depend on the cutoff and k-points, and different programs and functionals share no zero. A gap that is reported also takes in k-points off these meshes
| Program | Functional | Cutoff (eV) | Cell | Å³/atom | k-points | Energy (eV) | Band edges on its mesh (eV) | Pressure (GPa) | Largest force (eV/Å) |
| --- | --- | --- | --- | --- | --- | --- | --- | --- | --- |
| Our DFT code | r2scan+rvv10 | 500 | Ag3Nb5Cl28 | 25.455 | 7 | −75986.78264 | 3.2548 4.8846 | 0.000 | 0.0016 |
| Our DFT code | r2scan+rvv10 | 500 | Ag3Nb5Cl28 | 25.455 | 26 | −75986.78270 | 3.2458 4.8730 | 0.001 | 0.0017 |
| Our DFT code | r2scan+rvv10 | 500 | Ag3Nb5Cl28 | 25.566 | 10 | −75986.77730 | 3.2034 4.8321 | −0.049 | 0.0011 |
| Our DFT code | r2scan+rvv10 | 500 | Ag3Nb5Cl28 | 25.822 | 10 | −75986.77019 | 3.0915 4.7270 | −0.186 | 0.0012 |
| Our DFT code | r2scan+rvv10 | 500 | Ag3Nb5Cl28 | 25.822 | 10 | −75986.77060 | 3.1046 4.7191 | −0.195 | 0.0006 |
| Our DFT code | r2scan+rvv10 | 500 | Ag3Nb5Cl28 | 25.564 | 10 | −75986.77438 | 3.2043 4.8342 | −0.045 | 0.0019 |
| Our DFT code | r2scan+rvv10 | 500 | Ag3Nb5Cl28 | 25.564 | 10 | −75986.77465 | 3.2007 4.8343 | −0.052 | 0.0018 |
| Our DFT code | r2scan+rvv10 | 500 | Ag3Nb5Cl28 | 25.564 | 10 | −75986.77436 | 3.2109 4.8363 | −0.039 | 0.0006 |
| Our DFT code | r2scan+rvv10 | 500 | Ag3Nb5Cl28 | 25.586 | 10 | −75986.77740 | 3.1965 4.8226 | −0.061 | 0.0015 |
| Our DFT code | r2scan+rvv10 | 500 | Ag3Nb5Cl28 | 25.966 | 10 | −75986.71054 | 3.0383 4.6838 | −0.178 | 0.0007 |
| Our DFT code | r2scan+rvv10 | 500 | Ag3Nb5Cl28 | 25.987 | 10 | −75986.71076 | 3.0273 4.6757 | −0.190 | 0.0009 |
| Our DFT code | r2scan+rvv10 | 500 | Ag3Nb5Cl28 | 26.492 | 10 | −75986.55275 | 2.8134 4.4832 | −0.249 | 0.0009 |
| Our DFT code | r2scan+rvv10 | 500 | Ag3Nb5Cl28 | 26.527 | 10 | −75986.55377 | 2.7987 4.4698 | −0.270 | 0.0016 |
| Our DFT code | r2scan+rvv10 | 500 | Ag3Nb5Cl28 | 27.036 | 10 | −75986.36730 | 2.5861 4.2711 | −0.302 | 0.0004 |
| Our DFT code | r2scan+rvv10 | 500 | Ag3Nb5Cl28 | 27.027 | 10 | −75986.36922 | 2.5817 4.2732 | −0.299 | 0.0007 |
| Our DFT code | r2scan+rvv10 | 500 | Ag3Nb5Cl28 | 27.012 | 10 | −75986.36936 | 2.5855 4.2786 | −0.293 | 0.0008 |
| Our DFT code | r2scan+rvv10 | 500 | Ag3Nb5Cl28 | 27.462 | 10 | −75986.17982 | 2.4347 4.0822 | −0.315 | 0.0009 |
| Our DFT code | r2scan+rvv10 | 500 | Ag3Nb5Cl28 | 27.434 | 10 | −75986.18199 | 2.4435 4.0924 | −0.306 | 0.0008 |
| Our DFT code | r2scan+rvv10 | 500 | Ag3Nb5Cl28 | 27.415 | 10 | −75986.18216 | 2.4506 4.0995 | −0.299 | 0.0014 |
| Our DFT code | r2scan+rvv10 | 500 | Ag3Nb5Cl28 | 27.774 | 10 | −75986.01061 | 2.3478 3.9886 | −0.331 | 0.0011 |
| Our DFT code | r2scan+rvv10 | 500 | Ag3Nb5Cl28 | 27.444 | 10 | −75986.06599 | 2.4488 4.0911 | −0.175 | 0.0021 |
| Our DFT code | r2scan+rvv10 | 500 | Ag3Nb5Cl28 | 27.177 | 10 | −75986.08189 | 2.5168 4.1732 | −0.045 | 0.0021 |
| Our DFT code | r2scan+rvv10 | 500 | Ag3Nb5Cl28 | 27.049 | 10 | −75986.09066 | 2.5519 4.2074 | 0.030 | 0.0005 |
| Our DFT code | r2scan+rvv10 | 500 | Ag3Nb5Cl28 | 27.162 | 10 | −75986.09201 | 2.5215 4.1641 | −0.022 | 0.0009 |
| Our DFT code | r2scan+rvv10 | 500 | Ag3Nb5Cl28 | 27.174 | 10 | −75986.09214 | 2.5166 4.1586 | −0.026 | 0.0010 |
| Our DFT code | r2scan+rvv10 | 500 | Ag3Nb5Cl28 | 27.219 | 10 | −75986.27568 | 2.5027 4.1654 | −0.285 | 0.0001 |
| Our DFT code | r2scan+rvv10 | 500 | Ag3Nb5Cl28 | 27.224 | 10 | −75986.27611 | 2.4985 4.1646 | −0.287 | 0.0007 |
| Our DFT code | r2scan+rvv10 | 500 | Ag3Nb5Cl28 | 27.600 | 10 | −75986.08936 | 2.4032 4.0376 | −0.324 | 0.0014 |
| Our DFT code | r2scan+rvv10 | 500 | Ag3Nb5Cl28 | 27.511 | 10 | −75986.09444 | 2.4431 4.0759 | −0.293 | 0.0003 |
| Our DFT code | r2scan+rvv10 | 500 | Ag3Nb5Cl28 | 27.042 | 10 | −75986.09035 | 2.6247 4.2461 | −0.010 | 0.0009 |
| Our DFT code | r2scan+rvv10 | 500 | Ag3Nb5Cl28 | 27.360 | 10 | −75986.10182 | 2.5236 4.1345 | −0.204 | 0.0012 |
| Our DFT code | r2scan+rvv10 | 500 | Ag3Nb5Cl28 | 27.288 | 10 | −75986.10369 | 2.5514 4.1606 | −0.158 | 0.0010 |
| Our DFT code | r2scan+rvv10 | 500 | Ag3Nb5Cl28 | 27.246 | 10 | −75986.10430 | 2.5661 4.1703 | −0.129 | 0.0014 |
| Our DFT code | r2scan+rvv10 | 500 | Ag3Nb5Cl28 | 27.243 | 10 | −75986.10446 | 2.5673 4.1695 | −0.126 | 0.0009 |
| Our DFT code | r2scan+rvv10 | 500 | Ag3Nb5Cl28 | 27.244 | 10 | −75986.10450 | 2.5673 4.1682 | −0.126 | 0.0014 |
| Our DFT code | r2scan+rvv10 | 500 | Ag3Nb5Cl28 | 27.321 | 10 | −75986.22921 | 2.4743 4.1312 | −0.291 | 0.0013 |
| Our DFT code | r2scan+rvv10 | 500 | Ag3Nb5Cl28 | 27.507 | 10 | −75986.13555 | 2.4285 4.0688 | −0.310 | 0.0006 |
| Our DFT code | r2scan+rvv10 | 500 | Ag3Nb5Cl28 | 27.468 | 10 | −75986.13587 | 2.4458 4.0824 | −0.294 | 0.0011 |
